# More states and competing phases in DFT: KV12Ag2Au9O36

DFT here is VASP in r²SCAN+rVV10.

KV4Au3O12, as DFT relaxed it:
R3; a 5.037, b 5.037, c 71.084, α 90.0, β 90.0, γ 120.0
K 3a 0.667 0.333 0.240
K 3a 0.000 0.000 0.074
V 3a 0.333 0.667 0.038
V 3a 0.333 0.667 0.205
V 3a 0.333 0.667 0.283
V 3a 0.333 0.667 0.109
V 3a 0.667 0.333 0.116
V 3a 0.000 0.000 0.276
V 3a 0.000 0.000 0.198
V 3a 0.667 0.333 0.031
Au 9b 0.005 0.338 0.157
Au 9b 0.671 0.000 0.324
O 9b 0.998 0.600 0.099
O 9b 0.664 0.731 0.266
O 9b 0.266 0.331 0.215
O 9b 0.400 0.002 0.049
O 9b 0.998 0.625 0.019
O 9b 0.669 0.717 0.186
O 9b 0.293 0.335 0.295
O 9b 0.384 0.002 0.128
K has 6 O at 2.69 Å; V has 6 O at 1.72–2.09 Å; Au has 2 O at 2.05 Å.

The relaxation of KV4Au3O12 on the coarser k-mesh, printed by the script:
step   energy/eV  volume/Å³  force/(eV/Å)  pressure/GPa  cycles
   1  -655.57958     519.05        0.2801         0.426      87
   2  -655.63016    521.458        0.0657        -0.045      15
   3  -655.63173    520.696        0.0304        -0.004      15

VASP's OSZICAR for KV4Au3O12, on the final 5×5×1 k-mesh:
       N       E                     dE             d eps       ncg     rms          rms(c)
DAV:   1    -0.659697273509E+03   -0.65970E+03   -0.14542E+01  9512   0.498E+01    0.131E+01
DAV:   2    -0.662134973560E+03   -0.24377E+01   -0.13252E+01  9584   0.650E+01    0.355E+01
DAV:   3    -0.656079968523E+03    0.60550E+01   -0.28047E+01  8784   0.575E+01    0.600E+00
DAV:   4    -0.655718686625E+03    0.36128E+00   -0.99947E-01 10000   0.133E+01    0.505E+00
DAV:   5    -0.655659336465E+03    0.59350E-01   -0.35955E-01 10136   0.514E+00    0.507E+00
DAV:   6    -0.655654259804E+03    0.50767E-02   -0.59208E-02 10128   0.185E+00    0.448E+00
DAV:   7    -0.655636615711E+03    0.17644E-01   -0.10253E-01  9624   0.472E+00    0.268E+00
DAV:   8    -0.655613732790E+03    0.22883E-01   -0.13247E-01  9744   0.522E+00    0.177E+00
DAV:   9    -0.655627114476E+03   -0.13382E-01   -0.87576E-02 10152   0.217E+00    0.174E+00
DAV:  10    -0.655623324776E+03    0.37897E-02   -0.16491E-02  9800   0.983E-01    0.153E+00
DAV:  11    -0.655619332811E+03    0.39920E-02   -0.41532E-03  9912   0.681E-01    0.133E+00
DAV:  12    -0.655608972914E+03    0.10360E-01   -0.99538E-03  9760   0.120E+00    0.869E-01
DAV:  13    -0.655604374526E+03    0.45984E-02   -0.11445E-02 10040   0.101E+00    0.292E-01
DAV:  14    -0.655604568667E+03   -0.19414E-03   -0.29028E-03  9448   0.367E-01    0.282E-01
DAV:  15    -0.655604414635E+03    0.15403E-03   -0.22601E-04  8368   0.142E-01    0.259E-01
DAV:  16    -0.655604155482E+03    0.25915E-03   -0.24781E-04  8704   0.171E-01    0.146E-01
DAV:  17    -0.655603999333E+03    0.15615E-03   -0.32772E-04  8816   0.206E-01    0.759E-02
DAV:  18    -0.655603934122E+03    0.65211E-04   -0.18231E-04  7872   0.131E-01    0.496E-02
DAV:  19    -0.655603895333E+03    0.38789E-04   -0.27117E-05  4584   0.759E-02    0.350E-02
DAV:  20    -0.655603846152E+03    0.49181E-04   -0.32712E-05  3968   0.992E-02    0.183E-02
DAV:  21    -0.655603846156E+03   -0.47366E-08   -0.15710E-04  6648   0.657E-02    0.166E-02
DAV:  22    -0.655603841626E+03    0.45304E-05   -0.14659E-05  3928   0.475E-02
   1 F= -.65560384E+03 E0= -.65560384E+03  d E =-.294442E-16

V4AgAu3O12, as DFT relaxed it:
P1; a 3.587, b 4.476, c 17.064, α 91.7, β 95.7, γ 90.5
V 0.407 0.876 0.314
V 0.602 0.306 0.678
V 0.166 0.088 0.811
V 0.846 0.629 0.183
Ag 0.011 0.957 0.508
Au 0.502 0.470 0.491
Au 0.993 0.473 0.994
Au 0.495 0.974 0.000
O 0.456 0.798 0.416
O 0.553 0.175 0.578
O 0.410 0.230 0.316
O 0.604 0.659 0.676
O 0.897 0.763 0.295
O 0.111 0.201 0.698
O 0.206 0.205 0.912
O 0.787 0.724 0.081
O 0.165 0.735 0.813
O 0.843 0.276 0.180
O 0.656 0.192 0.791
O 0.354 0.739 0.202
V has 5 O at 1.58–1.99 Å, not counting any longer bonds; Ag has 4 O at 2.33–2.50 Å; Au has 2 O at 1.98–2.05 Å.

The relaxation of V4AgAu3O12 on the coarser k-mesh, printed by the script:
step   energy/eV  volume/Å³  force/(eV/Å)  pressure/GPa  cycles
   1  -334.50079    275.763        0.3539        -0.591      40
   2  -334.50375    270.265        0.3149         0.792      14
   3  -334.52071    272.684        0.0641        -0.075      14
   4  -334.52207    272.863        0.0597        -0.052      14
   5  -334.52333    272.489        0.0156         0.004      15

VASP's OSZICAR for V4AgAu3O12, on the final 7×5×2 k-mesh:
       N       E                     dE             d eps       ncg     rms          rms(c)
DAV:   1    -0.337234556523E+03   -0.33723E+03   -0.10717E+01 16920   0.552E+01    0.116E+01
DAV:   2    -0.338210804937E+03   -0.97625E+00   -0.12326E+01 16096   0.732E+01    0.205E+01
DAV:   3    -0.334602690820E+03    0.36081E+01   -0.67926E+00 16272   0.547E+01    0.435E+00
DAV:   4    -0.334592120408E+03    0.10570E-01   -0.65308E-01 17320   0.576E+00    0.447E+00
DAV:   5    -0.334644937826E+03   -0.52817E-01   -0.66119E-02 17888   0.316E+00    0.487E+00
DAV:   6    -0.334520035833E+03    0.12490E+00   -0.44698E-01 16696   0.120E+01    0.136E+00
DAV:   7    -0.334551282809E+03   -0.31247E-01   -0.15112E-01 17648   0.370E+00    0.185E+00
DAV:   8    -0.334528996413E+03    0.22286E-01   -0.41678E-02 16488   0.337E+00    0.122E+00
DAV:   9    -0.334527994145E+03    0.10023E-02   -0.92571E-03 17000   0.109E+00    0.111E+00
DAV:  10    -0.334526598685E+03    0.13955E-02   -0.28099E-03 16792   0.898E-01    0.868E-01
DAV:  11    -0.334523664335E+03    0.29343E-02   -0.33069E-03 17128   0.941E-01    0.539E-01
DAV:  12    -0.334522375714E+03    0.12886E-02   -0.21763E-03 16840   0.524E-01    0.281E-01
DAV:  13    -0.334522172022E+03    0.20369E-03   -0.46137E-04 17112   0.181E-01    0.219E-01
DAV:  14    -0.334522044524E+03    0.12750E-03   -0.90839E-05 14904   0.116E-01    0.180E-01
DAV:  15    -0.334521850885E+03    0.19364E-03   -0.41803E-04 15456   0.254E-01    0.670E-02
DAV:  16    -0.334521844827E+03    0.60582E-05   -0.14314E-04 15992   0.109E-01    0.431E-02
DAV:  17    -0.334521840236E+03    0.45910E-05   -0.11999E-05  7248   0.623E-02
   1 F= -.33452184E+03 E0= -.33452184E+03  d E =-.170354E-68

VAuO3, as DFT relaxed it:
P-1; a 3.610, b 4.461, c 8.806, α 75.5, β 89.1, γ 89.0
V 2i 0.747 0.050 0.630
Au 1e 0.500 0.500 0.000
Au 1a 0.000 0.000 0.000
O 2i 0.735 0.845 0.832
O 2i 0.743 0.403 0.635
O 2i 0.248 0.963 0.592
V has 5 O at 1.58–1.98 Å, not counting any longer bonds; Au has 2 O at 2.03–2.04 Å.

The relaxation of VAuO3 on the coarser k-mesh, printed by the script:
step   energy/eV  volume/Å³  force/(eV/Å)  pressure/GPa  cycles
   1  -182.19157    138.639        0.3159        -0.395      13
   2  -182.18983    135.872        0.2524         1.045      12
   3   -182.2009    137.302        0.0345        -0.003      12
   4  -182.20173    137.127        0.0368         0.034      12
   5  -182.20196    137.243        0.0022         0.042      13

VASP's OSZICAR for VAuO3, on the final 6×6×3 k-mesh:
       N       E                     dE             d eps       ncg     rms          rms(c)
DAV:   1    -0.183687213112E+03   -0.18369E+03   -0.90801E+00 13664   0.420E+01    0.165E+01
DAV:   2    -0.188000963043E+03   -0.43137E+01   -0.44993E+01 13664   0.140E+02    0.164E+01
DAV:   3    -0.182520724840E+03    0.54802E+01   -0.35909E+00 13616   0.522E+01    0.453E+00
DAV:   4    -0.182241473885E+03    0.27925E+00   -0.91260E-01 13640   0.169E+01    0.228E+00
DAV:   5    -0.182207957623E+03    0.33516E-01   -0.23471E-01 14560   0.660E+00    0.204E+00
DAV:   6    -0.182226295037E+03   -0.18337E-01   -0.13379E-01 13936   0.714E+00    0.161E+00
DAV:   7    -0.182205349158E+03    0.20946E-01   -0.87674E-02 13440   0.668E+00    0.505E-01
DAV:   8    -0.182202040216E+03    0.33089E-02   -0.12873E-02 13720   0.169E+00    0.219E-01
DAV:   9    -0.182201908910E+03    0.13131E-03   -0.26661E-03 14048   0.607E-01    0.137E-01
DAV:  10    -0.182201831765E+03    0.77145E-04   -0.18631E-04 14256   0.225E-01    0.854E-02
DAV:  11    -0.182201857016E+03   -0.25251E-04   -0.78722E-04 13344   0.454E-01    0.630E-02
DAV:  12    -0.182201798309E+03    0.58707E-04   -0.23396E-04 12208   0.229E-01    0.231E-02
DAV:  13    -0.182201791554E+03    0.67544E-05   -0.38948E-05  8200   0.122E-01    0.110E-02
DAV:  14    -0.182201792187E+03   -0.63257E-06   -0.11144E-05  6376   0.569E-02
   1 F= -.18220179E+03 E0= -.18220179E+03  d E =-.315182E-29

KV3AgAuO9, as DFT relaxed it:
P-1; a 6.734, b 8.328, c 8.864, α 72.1, β 86.2, γ 68.9
K 2i 0.693 0.846 0.201
V 2i 0.540 0.674 0.892
V 2i 0.267 0.647 0.246
V 2i 0.070 0.360 0.410
Ag 2i 0.022 0.147 0.150
Au 2i 0.709 0.075 0.565
O 2i 0.465 0.577 0.099
O 2i 0.316 0.214 0.071
O 2i 0.684 0.171 0.193
O 2i 0.069 0.596 0.405
O 2i 0.889 0.381 0.289
O 2i 0.212 0.139 0.509
O 2i 0.091 0.822 0.122
O 2i 0.289 0.400 0.271
O 2i 0.403 0.711 0.357
K has 7 O at 2.62–3.13 Å; V has 5 O at 1.60–2.08 Å, not counting any longer bonds; Ag has 5 O at 2.24–2.67 Å; Au has 2 O at 1.97–1.99 Å.

The relaxation of KV3AgAuO9 on the coarser k-mesh, printed by the script:
step   energy/eV  volume/Å³  force/(eV/Å)  pressure/GPa  cycles
   1  -412.43179    448.893        0.2279         -0.91      13
   2  -412.45071     439.96        0.2291         0.117      13
   3  -412.47779    440.516        0.0764         0.011      14
   4  -412.48229    441.216        0.0762             0      13
   5  -412.48533    440.819        0.0297        -0.027      14

VASP's OSZICAR for KV3AgAuO9, on the final 4×3×3 k-mesh:
       N       E                     dE             d eps       ncg     rms          rms(c)
DAV:   1    -0.416329298722E+03   -0.41633E+03   -0.11691E+01 12420   0.555E+01    0.132E+01
DAV:   2    -0.417031903752E+03   -0.70261E+00   -0.13657E+01 12316   0.747E+01    0.209E+01
DAV:   3    -0.412552332491E+03    0.44796E+01   -0.49089E+00 11716   0.547E+01    0.389E+00
DAV:   4    -0.412518536811E+03    0.33796E-01   -0.10866E+00 12924   0.809E+00    0.351E+00
DAV:   5    -0.412523396797E+03   -0.48600E-02   -0.11732E-01 12420   0.432E+00    0.245E+00
DAV:   6    -0.412515868640E+03    0.75282E-02   -0.70986E-02 12300   0.512E+00    0.146E+00
DAV:   7    -0.412501869639E+03    0.13999E-01   -0.47693E-02 12844   0.357E+00    0.132E+00
DAV:   8    -0.412492353061E+03    0.95166E-02   -0.25776E-02 12804   0.150E+00    0.901E-01
DAV:   9    -0.412490622315E+03    0.17307E-02   -0.38655E-03 13044   0.544E-01    0.756E-01
DAV:  10    -0.412488182685E+03    0.24396E-02   -0.28089E-03 12540   0.512E-01    0.507E-01
DAV:  11    -0.412486873883E+03    0.13088E-02   -0.29902E-03 12564   0.483E-01    0.275E-01
DAV:  12    -0.412486406775E+03    0.46711E-03   -0.15709E-03 12524   0.407E-01    0.832E-02
DAV:  13    -0.412486421839E+03   -0.15064E-04   -0.30021E-04 11516   0.177E-01    0.607E-02
DAV:  14    -0.412486407407E+03    0.14432E-04   -0.55846E-05  8148   0.848E-02    0.387E-02
DAV:  15    -0.412486402218E+03    0.51891E-05   -0.65513E-05  8492   0.664E-02
   1 F= -.41248640E+03 E0= -.41248640E+03  d E =-.413964E-86

KV2AuO6, as DFT relaxed it:
C2/m; a 12.618, b 3.639, c 6.735, α 90.0, β 92.2, γ 90.0
K 2b 0.000 0.500 0.000
V 4i 0.719 0.500 0.671
Au 2c 0.000 0.000 0.500
O 4i 0.718 0.000 0.589
O 4i 0.910 0.000 0.248
O 4i 0.698 0.000 0.145
K has 6 O at 2.64–2.74 Å; V has 5 O at 1.59–1.95 Å, not counting any longer bonds; Au has 2 O at 2.00 Å.

The relaxation of KV2AuO6 on the coarser k-mesh, printed by the script:
step   energy/eV  volume/Å³  force/(eV/Å)  pressure/GPa  cycles
   1  -145.26719    155.653        0.4249        -0.712      12
   2   -145.2647    152.557        0.4086         0.241      12
   3  -145.27764    154.604        0.0581        -0.102      13
   4  -145.27842    154.496        0.0487         0.059      13
   5  -145.27854     154.52        0.0129         0.003      13

VASP's OSZICAR for KV2AuO6, on the final 7×4×4 k-mesh:
       N       E                     dE             d eps       ncg     rms          rms(c)
DAV:   1    -0.145517893450E+03   -0.14552E+03   -0.24487E+00 13424   0.287E+01    0.521E+00
DAV:   2    -0.145421365551E+03    0.96528E-01   -0.15211E+00 13344   0.281E+01    0.460E+00
DAV:   3    -0.145292783954E+03    0.12858E+00   -0.55525E-01 12688   0.167E+01    0.229E+00
DAV:   4    -0.145275871937E+03    0.16912E-01   -0.48463E-02 13336   0.443E+00    0.132E+00
DAV:   5    -0.145276500550E+03   -0.62861E-03   -0.96921E-03 13200   0.119E+00    0.205E-01
DAV:   6    -0.145276060059E+03    0.44049E-03   -0.13801E-03 13440   0.574E-01    0.837E-02
DAV:   7    -0.145276021690E+03    0.38369E-04   -0.60511E-04 12976   0.294E-01    0.386E-02
DAV:   8    -0.145276015835E+03    0.58549E-05   -0.72142E-05 12112   0.131E-01    0.184E-02
DAV:   9    -0.145276014660E+03    0.11746E-05   -0.95093E-06  7608   0.496E-02
   1 F= -.14527601E+03 E0= -.14527601E+03  d E =-.415963E-15

VAgO3, as DFT relaxed it:
Cm; a 17.868, b 3.558, c 7.945, α 90.0, β 104.5, γ 90.0
V 2a 0.679 0.000 0.561
V 2a 0.627 0.500 0.224
V 2a 0.820 0.500 0.436
V 2a 0.869 0.000 0.774
Ag 2a 0.746 0.000 0.041
Ag 2a 0.000 0.000 0.501
Ag 2a 0.547 0.000 0.863
Ag 2a 0.950 0.500 0.133
O 2a 0.847 0.500 0.710
O 2a 0.761 0.500 0.234
O 2a 0.591 0.000 0.594
O 2a 0.877 0.000 0.989
O 2a 0.650 0.000 0.283
O 2a 0.621 0.500 0.009
O 2a 0.689 0.500 0.492
O 2a 0.739 0.000 0.758
O 2a 0.808 0.000 0.498
O 2a 0.534 0.500 0.234
O 2a 0.962 0.000 0.764
O 2a 0.908 0.500 0.405
V has 5 O at 1.66–2.18 Å, not counting any longer bonds; Ag has 4 to 6 O at 2.22–2.48 Å.

The relaxation of VAgO3 on the coarser k-mesh, printed by the script:
step   energy/eV  volume/Å³  force/(eV/Å)  pressure/GPa  cycles
   1   -245.2705    248.927        0.5866        -3.143      11
   2  -245.32402    244.509        0.0504        -0.083      15
   3  -245.32441    244.435        0.0354         0.109      15
   4  -245.32481    244.462         0.005        -0.019      16

VASP's OSZICAR for VAgO3, on the final 7×3×3 k-mesh:
       N       E                     dE             d eps       ncg     rms          rms(c)
DAV:   1    -0.247117344156E+03   -0.24712E+03   -0.65812E+00 14640   0.356E+01    0.111E+01
DAV:   2    -0.250794135008E+03   -0.36768E+01   -0.13450E+01 14808   0.930E+01    0.163E+01
DAV:   3    -0.245502747798E+03    0.52914E+01   -0.33863E+00 14736   0.412E+01    0.429E+00
DAV:   4    -0.245345306244E+03    0.15744E+00   -0.64907E-01 15056   0.100E+01    0.167E+00
DAV:   5    -0.245328924999E+03    0.16381E-01   -0.16411E-01 14720   0.503E+00    0.864E-01
DAV:   6    -0.245324583965E+03    0.43410E-02   -0.43493E-02 14896   0.356E+00    0.508E-01
DAV:   7    -0.245322736810E+03    0.18472E-02   -0.94887E-03 15024   0.144E+00    0.301E-01
DAV:   8    -0.245322597167E+03    0.13964E-03   -0.32018E-03 14832   0.938E-01    0.179E-01
DAV:   9    -0.245322465819E+03    0.13135E-03   -0.77155E-04 14960   0.413E-01    0.114E-01
DAV:  10    -0.245322317064E+03    0.14876E-03   -0.29303E-04 14560   0.333E-01    0.313E-02
DAV:  11    -0.245322320887E+03   -0.38231E-05   -0.12391E-04 13768   0.104E-01    0.135E-02
DAV:  12    -0.245322324705E+03   -0.38174E-05   -0.59777E-06  6616   0.505E-02
   1 F= -.24532232E+03 E0= -.24532232E+03  d E =-.786777E-14

V4Au2O11, as DFT relaxed it:
P-1; a 7.135, b 7.775, c 8.097, α 94.4, β 93.5, γ 103.7
V 2i 0.081 0.860 0.366
V 2i 0.195 0.306 0.371
V 2i 0.306 0.703 0.646
V 2i 0.418 0.133 0.625
Au 2i 0.333 0.336 0.973
Au 1a 0.000 0.000 0.000
Au 1d 0.500 0.000 0.000
O 2i 0.970 0.313 0.760
O 2i 0.386 0.959 0.760
O 2i 0.251 0.499 0.502
O 2i 0.106 0.037 0.239
O 2i 0.162 0.124 0.558
O 2i 0.069 0.746 0.592
O 2i 0.213 0.375 0.184
O 2i 0.342 0.889 0.440
O 2i 0.298 0.629 0.823
O 2i 0.467 0.305 0.764
O 2i 0.564 0.748 0.592
V has 5 O at 1.58–2.14 Å (uncounted ones from 2.21); Au has 2 O at 1.99–2.03 Å.

The relaxation of V4Au2O11 on the coarser k-mesh, printed by the script:
step   energy/eV  volume/Å³  force/(eV/Å)  pressure/GPa  cycles
   1  -520.02734     437.83        0.8288        -0.803      18
   2  -520.01368    429.117        0.8372         0.299      15
   3  -520.12415    432.021        0.3171         0.343      15
   4  -520.13643     434.16        0.1812        -0.117      14
   5  -520.14234    433.316         0.112         0.088      15
   6  -520.14308    433.407        0.0762        -0.019      15
   7  -520.14425    433.617        0.0331        -0.061      15

VASP's OSZICAR for V4Au2O11, on the final 4×3×3 k-mesh:
       N       E                     dE             d eps       ncg     rms          rms(c)
DAV:   1    -0.522852162975E+03   -0.52285E+03   -0.12323E+01 13604   0.429E+01    0.118E+01
DAV:   2    -0.525046072842E+03   -0.21939E+01   -0.19264E+01 13964   0.653E+01    0.255E+01
DAV:   3    -0.520233650416E+03    0.48124E+01   -0.13706E+01 13740   0.497E+01    0.493E+00
DAV:   4    -0.520226781656E+03    0.68688E-02   -0.87625E-01 14340   0.824E+00    0.456E+00
DAV:   5    -0.520151642619E+03    0.75139E-01   -0.21878E-01 13988   0.576E+00    0.359E+00
DAV:   6    -0.520200417117E+03   -0.48774E-01   -0.25800E-01 14364   0.586E+00    0.276E+00
DAV:   7    -0.520159435635E+03    0.40981E-01   -0.11029E-01 13772   0.430E+00    0.975E-01
DAV:   8    -0.520147251880E+03    0.12184E-01   -0.49802E-02 13860   0.286E+00    0.357E-01
DAV:   9    -0.520148365921E+03   -0.11140E-02   -0.15767E-02 14212   0.132E+00    0.293E-01
DAV:  10    -0.520147623800E+03    0.74212E-03   -0.22438E-03 13492   0.731E-01    0.135E-01
DAV:  11    -0.520147475129E+03    0.14867E-03   -0.85446E-04 13908   0.286E-01    0.503E-02
DAV:  12    -0.520147502624E+03   -0.27495E-04   -0.25683E-04 12788   0.131E-01    0.360E-02
DAV:  13    -0.520147495439E+03    0.71844E-05   -0.23617E-05  6340   0.828E-02
   1 F= -.52014750E+03 E0= -.52014749E+03  d E =-.101119E-05
